# The study of a defect for S1: Se4Si3Cl4

Its self-consistent runs, the preliminary ones and those for corrections included. Energies and band edges depend on the cutoff and k-points, and different programs and functionals share no zero. A gap that is reported also takes in k-points off these meshes
| Program | Functional | Cutoff (eV) | Cell | Å³/atom | k-points | Energy (eV) | Band edges on its mesh (eV) | Pressure (GPa) | Largest force (eV/Å) |
| --- | --- | --- | --- | --- | --- | --- | --- | --- | --- |
| Our DFT code | r2scan+rvv10 | 500 | Si6Se8Cl8 | 27.720 | 10 | −56329.35491 | 3.1159 6.1272 | −0.001 | 0.0488 |
| Our DFT code | r2scan+rvv10 | 500 | Si6Se8Cl8 | 27.531 | 10 | −56329.36023 | 3.1891 6.1422 | 0.000 | 0.0002 |
| Our DFT code | r2scan+rvv10 | 500 | Si6Se8Cl8 | 27.531 | 31 | −56329.36104 | 3.2138 6.1412 | −0.000 | 0.0010 |
| Our DFT code | r2scan (the frozen core as stored) | 500 | Si6Se8Cl8 | 27.531 | 10 | −56348.08408 | 3.1997 6.1721 | 0.523 | 0.0667 |
| Our DFT code | r2scan (the frozen core as stored) | 500 | Si6Se8Cl8 | 27.531 | 31 | −56348.08484 | 3.2240 6.1709 | 0.522 | 0.0666 |
| Our DFT code | r2scan (the frozen core as stored) | 500 | Si6Se8Cl8 | 27.531 | 31 | −56348.08484 | 3.2240 6.1709 |  |  |
| Our DFT code | hse06 (the frozen core as stored) | 500 | Si6Se8Cl8 | 27.531 | 6 | −56241.74473 | 2.8222 6.3837 |  |  |
| Our DFT code | r2scan (the frozen core as stored) | 500 | Si6Se8Cl8 | 27.531 | 20 | −56348.08472 | 3.2043 6.2333 | 0.522 | 0.0666 |
| VASP | r2scan | 330 | Si6Se8Cl8 | 27.531 | 20 | −235.82722 |  | 0.450 | 0.0953 |
| VASP | r2scan+rvv10 | 330 | Si6Se8Cl8 | 27.531 | 20 | −232.19145 |  | −0.082 | 0.0455 |
| Our DFT code | r2scan | 500 | Si6Se8Cl8 | 27.531 | 10 | −56348.09668 | 3.2038 6.1804 | 0.592 | 0.0490 |
| Our DFT code | r2scan | 500 | Si6Se8Cl8 | 27.531 | 31 | −56348.09744 | 3.2280 6.1793 | 0.591 | 0.0483 |
| Our DFT code | r2scan | 500 | Si6Se8Cl8 | 27.531 | 10 | −56348.09668 | 3.2038 6.1804 |  |  |
| VASP | r2scan+rvv10 | 330 | Li1 | 21.007 | 104 | −2.31577 |  | 0.021 | 0.0000 |
| VASP | r2scan+rvv10 | 330 | Se3 | 29.201 | 38 | −42.45090 |  | −0.682 | 0.0596 |
| VASP | r2scan+rvv10 | 330 | Si2 | 20.168 | 22 | −17.40249 |  | −0.730 | 0.0000 |
| Our DFT code | r2scan+rvv10 (spin) | 500 | Si4Cl16 | 35.023 | 8 | −19908.50470 | −2.1457 4.1202 | −0.725 | 0.0626 |
| Our DFT code | r2scan+rvv10 | 500 | Si4Cl16 | 27.359 | 6 | −19908.99155 | −0.2159 5.9998 | −0.027 | 0.0396 |
| Our DFT code | r2scan+rvv10 | 500 | Si4Cl16 | 27.384 | 6 | −19908.99242 | −0.2630 5.9954 | 0.002 | 0.0054 |
| Our DFT code | r2scan+rvv10 | 500 | Si4Cl16 | 27.384 | 28 | −19908.99274 | −0.2353 5.9953 | 0.002 | 0.0054 |
| Our DFT code | r2scan+rvv10 (spin) | 500 | Si4Se8 | 28.550 | 14 | −46374.91010 | 3.8923 6.7499 | −0.644 | 0.0565 |
| Our DFT code | r2scan+rvv10 | 500 | Si4Se8 | 26.751 | 9 | −46374.98345 | 4.6663 7.4174 | −0.075 | 0.0312 |
| Our DFT code | r2scan+rvv10 | 500 | Si4Se8 | 26.598 | 9 | −46374.98595 | 4.7342 7.4700 | −0.007 | 0.0026 |
| Our DFT code | r2scan+rvv10 | 500 | Si4Se8 | 26.598 | 44 | −46374.98987 | 4.7450 7.3357 | −0.010 | 0.0036 |
| Our DFT code | r2scan+rvv10 (spin) | 500 | Li1Cl1 | 16.998 | 20 | −1292.07629 | 1.2591 8.3689 | −1.228 | 0.0000 |
| Our DFT code | r2scan+rvv10 | 500 | Li1Cl1 | 16.399 | 16 | −1292.08095 | 1.5745 8.9108 | −0.005 | 0.0000 |
| Our DFT code | r2scan+rvv10 | 500 | Li1Cl1 | 16.399 | 56 | −1292.08108 | 1.5744 8.9108 | −0.009 | 0.0000 |

Its other runs
| Program | Run | Functional | Cutoff or basis | Atoms | k-mesh | Charge | Energy (eV) | Levels round the gap (eV) |
| --- | --- | --- | --- | --- | --- | --- | --- | --- |
| VASP | supercell | pbesol | 300 eV | 66 | one point |  | −294.97430 | 1.365 1.390 4.087 4.244 |
| VASP | supercell | pbesol | 300 eV | 67 | one point | +1 | −300.77756 | 1.477 1.528 4.093 4.310 |
| VASP | supercell | pbesol | 300 eV | 67 | one point | +1 | −300.88425 | 1.408 1.455 4.043 4.228 |
| VASP | supercell | pbesol | 300 eV | 67 | one point | -1 | −293.55450 | 2.069 2.896 4.309 4.462 |
| VASP | supercell | pbesol | 300 eV | 67 | one point | -1 | −293.21587 | 2.128 3.048 4.367 4.497 |
| VASP | supercell | pbesol | 300 eV | 67 | one point |  | −296.90018 | 1.517 3.894 4.264 4.359; 1.512 1.532 4.018 4.323 |
| VASP | supercell | pbesol | 300 eV | 67 | one point |  | −296.84634 | 1.679 3.389 4.284 4.419; 1.622 1.707 3.775 4.305 |
| VASP | supercell | r2scan+rvv10 | 330 eV | 66 | one point |  | −696.53488 | 1.111 1.130 4.253 4.455 |
| VASP | supercell | r2scan+rvv10 | 330 eV | 67 | one point | +1 | −702.88636 | 1.151 1.192 4.219 4.419 |
| VASP | supercell | r2scan+rvv10 | 330 eV | 67 | one point | -1 | −695.38291 | 1.937 2.902 4.494 4.678 |
| VASP | supercell | r2scan+rvv10 | 330 eV | 67 | one point |  | −698.77467 | 1.451 3.258 4.463 4.629; 1.403 1.489 4.059 4.501 |
| VASP | supercell distorted for a carrier | pbesol | 300 eV | 67 | one point | +1 | −300.00969 | 1.428 1.467 2.757 4.090 |
| VASP | supercell distorted for a carrier | pbesol | 300 eV | 67 | one point | +1 | −300.00479 | 1.450 1.487 2.743 4.121 |
| VASP | supercell distorted for a carrier | pbesol | 300 eV | 67 | one point | +1 | −300.08355 | 1.433 1.475 2.841 4.107 |
| VASP | supercell distorted for a carrier | pbesol | 300 eV | 67 | one point | +1 | −300.06094 | 1.446 1.497 2.883 4.115 |
| VASP | supercell distorted for a carrier | r2scan+rvv10 | 330 eV | 67 | one point | +1 | −701.90752 | 1.210 1.245 2.753 4.310 |
| VASP | supercell distorted for a carrier | r2scan+rvv10 | 330 eV | 67 | one point | +1 | −701.91223 | 1.204 1.254 2.834 4.293 |
| VASP | supercell | pbesol | 300 eV | 67 | one point | +1 | −300.89515 | 1.387 1.432 4.026 4.197 |
| VASP | supercell | pbesol | 300 eV | 67 | one point | +1 | −300.89427 | 1.389 1.434 4.023 4.197 |
| VASP | supercell | pbesol | 300 eV | 66 | one point |  | −294.96994 | 1.360 1.385 4.083 4.235 |
